# A search for the first reaction for S13: RbCu2BO3

Its self-consistent runs, the preliminary ones and those for corrections included. Energies and band edges depend on the cutoff and k-points, and different programs and functionals share no zero
| Program | Functional | Cutoff (eV) | Cell | Å³/atom | k-points | Energy (eV) | Pressure (GPa) | Largest force (eV/Å) |
| --- | --- | --- | --- | --- | --- | --- | --- | --- |
| VASP | r2scan+rvv10 (spin) | 500 | Cu2O2 | 10.677 | 42 | −35.73753 |  | 0.0055 |
| VASP | r2scan+rvv10 (spin) | 600 | Cu2O2 | 10.638 | 57 | −35.72753 | −0.045 | 0.0028 |
| VASP | r2scan+rvv10 | 500 | Cu2O2 | 10.638 | 86 | −35.61277 |  | 0.0047 |
| VASP | r2scan+rvv10 (spin) | 500 | Cu2O2 | 10.638 | 86 | −35.73979 |  | 0.0046 |
| VASP | r2scan+rvv10 (spin) | 500 | Cu2O2 | 10.638 | 86 | −35.78829 |  | 0.0045 |
| VASP | r2scan+rvv10 (spin) | 500 | Cu4O4 | 10.638 | 48 | −71.57900 |  | 0.0021 |
| VASP | r2scan+rvv10 (spin) | 500 | Cu4O4 | 10.638 | 48 | −71.57279 |  | 0.0023 |
| VASP | r2scan+rvv10 (spin) | 500 | Cu4O4 | 10.638 | 50 | −71.60524 |  | 0.1669 |
| VASP | r2scan+rvv10 (spin) | 500 | Cu2O2 | 10.638 | 95 | −35.73916 |  | 0.0037 |
| VASP | r2scan+rvv10 (spin) | 500 | Cu8O8 | 10.638 | 24 | −143.19533 |  | 0.0030 |
| VASP | r2scan+rvv10 (spin) | 500 | Cu4O4 | 10.638 | 44 | −71.63940 |  | 0.0031 |
| VASP | r2scan+rvv10 (spin) | 500 | Cu2O2 | 10.638 | 88 | −35.73870 |  | 0.0046 |
| VASP | r2scan+rvv10 (spin) | 600 | Cu4O4 | 10.655 | 21 | −71.61344 | 0.155 | 0.0060 |
| VASP | r2scan+rvv10 | 600 | Cu2O2 | 10.624 | 57 | −35.60778 | −0.083 | 0.0118 |
| VASP | r2scan+rvv10 (spin) | 600 | Cu4O4 | 10.655 | 58 | −71.61342 | −0.013 | 0.0072 |
| VASP | r2scan+rvv10 | 600 | Cu2O2 | 10.624 | 694 | −35.60685 | −0.086 | 0.0123 |
| VASP | r2scan+rvv10 (spin) | 500 | Rb6B6O12 | 16.156 | 6 | −267.52810 |  | 0.0870 |
| VASP | r2scan+rvv10 | 600 | Rb6B6O12 | 15.661 | 4 | −267.56928 | 0.025 | 0.0050 |
| VASP | r2scan+rvv10 | 600 | Rb6B6O12 | 15.661 | 13 | −267.57117 | 0.015 | 0.0049 |
| VASP | r2scan+rvv10 | 600 | O1H2 | 650.000 | 1 | −15.06425 | −0.002 | 0.0013 |
| VASP | r2scan+rvv10 | 600 | O1H2 | 650.000 | 1 | −15.06426 | −0.002 | 0.0012 |
| VASP | r2scan+rvv10 (spin) | 500 | H24O12 | 7.553 | 6 | −189.25167 |  | 0.1471 |
| VASP | r2scan+rvv10 | 600 | H24O12 | 7.623 | 6 | −189.36404 | 0.038 | 0.0119 |
| VASP | r2scan+rvv10 | 600 | H24O12 | 7.623 | 16 | −189.36406 | −0.232 | 0.0119 |
| VASP | r2scan+rvv10 (spin) | 500 | H24O12 | 7.799 | 6 | −189.14530 |  | 0.1302 |
| VASP | r2scan+rvv10 | 600 | H24O12 | 7.701 | 6 | −189.29031 | 0.011 | 0.0062 |
| VASP | r2scan+rvv10 | 600 | H24O12 | 7.701 | 18 | −189.29003 | −0.193 | 0.0065 |
| VASP | r2scan+rvv10 (spin) | 500 | H8O4 | 6.227 | 12 | −63.04217 |  | 0.1829 |
| VASP | r2scan+rvv10 | 600 | H8O4 | 6.064 | 12 | −63.09340 | 0.126 | 0.0226 |
| VASP | r2scan+rvv10 | 600 | H8O4 | 6.064 | 40 | −63.09294 | −0.169 | 0.0225 |
| VASP | r2scan+rvv10 (spin) | 500 | Rb6B6H16O20 | 10.872 | 7 | −395.79199 |  | 0.1501 |
| VASP | r2scan+rvv10 | 600 | Rb6B6H16O20 | 10.479 | 5 | −395.97145 | 0.060 | 0.0187 |
| VASP | r2scan+rvv10 | 600 | Rb6B6H16O20 | 10.479 | 14 | −395.97166 | −0.015 | 0.0191 |
